# A search for the first reaction for S4: Sn2B2OF8

Its self-consistent runs, the preliminary ones and those for corrections included. Energies and band edges depend on the cutoff and k-points, and different programs and functionals share no zero
| Program | Functional | Cutoff (eV) | Cell | Å³/atom | k-points | Energy (eV) | Pressure (GPa) | Largest force (eV/Å) |
| --- | --- | --- | --- | --- | --- | --- | --- | --- |
| VASP | r2scan+rvv10 (spin) | 500 | Sn1B2F8 | 12.051 | 14 | −93.26068 |  | 0.1216 |
| VASP | r2scan+rvv10 | 600 | Sn1B2F8 | 11.651 | 10 | −93.29816 | −0.128 | 0.0233 |
| VASP | r2scan+rvv10 | 600 | Sn1B2F8 | 11.651 | 55 | −93.29872 | −0.155 | 0.0200 |
| VASP | r2scan+rvv10 (spin) | 500 | Sn8B4F28 | 16.553 | 5 | −411.19580 |  | 0.1145 |
| VASP | r2scan+rvv10 | 600 | Sn8B4F28 | 15.284 | 4 | −411.30180 | 0.041 | 0.0153 |
| VASP | r2scan+rvv10 | 600 | Sn8B4F28 | 15.284 | 12 | −411.30292 | −0.001 | 0.0168 |
| VASP | r2scan+rvv10 (spin) | 500 | B2F2O3Sn1 | 10.628 | 13 | −82.25696 |  | 0.0993 |
| VASP | r2scan+rvv10 | 600 | B2F2O3Sn1 | 10.230 | 13 | −82.28241 | 0.071 | 0.0109 |
| VASP | r2scan+rvv10 | 600 | B2F2O3Sn1 | 10.230 | 44 | −82.28251 | 0.005 | 0.0131 |
| VASP | r2scan+rvv10 (spin) | 500 | B6O9 | 9.215 | 12 | −134.32141 |  | 0.0608 |
| VASP | r2scan+rvv10 | 600 | B6O9 | 8.861 | 7 | −134.36670 | −0.094 | 0.0182 |
| VASP | r2scan+rvv10 | 600 | B6O9 | 8.861 | 28 | −134.36687 | −0.128 | 0.0183 |
| VASP | r2scan+rvv10 (spin) | 500 | Sn4F12 | 15.794 | 9 | −173.09341 |  | 0.0465 |
| VASP | r2scan+rvv10 | 600 | Sn4F12 | 14.695 | 6 | −173.14291 | 0.004 | 0.0108 |
| VASP | r2scan+rvv10 | 600 | Sn4F12 | 14.695 | 25 | −173.14364 | 0.073 | 0.0113 |
| VASP | r2scan+rvv10 (spin) | 500 | Sn6F16 | 15.813 | 8 | −248.16873 |  | 0.0876 |
| VASP | r2scan+rvv10 | 600 | Sn6F16 | 15.012 | 6 | −248.22447 | −0.040 | 0.0159 |
| VASP | r2scan+rvv10 | 600 | Sn6F16 | 15.012 | 21 | −248.22353 | −0.059 | 0.0110 |
| VASP | r2scan+rvv10 (spin) | 500 | Sn4O2F10 | 14.339 | 12 | −177.31588 |  | 0.1361 |
| VASP | r2scan+rvv10 | 600 | Sn4O2F10 | 14.047 | 7 | −177.30345 | −0.074 | 0.0161 |
| VASP | r2scan+rvv10 | 600 | Sn4O2F10 | 14.047 | 32 | −177.30497 | −0.090 | 0.0142 |
| VASP | r2scan+rvv10 (spin) | 500 | B8F24 | 14.537 | 7 | −221.83633 |  | 0.0728 |
| VASP | r2scan+rvv10 | 600 | B8F24 | 12.431 | 6 | −222.03528 | 0.018 | 0.0143 |
| VASP | r2scan+rvv10 | 600 | B8F24 | 12.501 | 6 | −222.03789 | −0.037 | 0.0075 |
| VASP | r2scan+rvv10 | 600 | B8F24 | 12.501 | 24 | −222.03755 | −0.093 | 0.0072 |
